# A search under pressure: KGdAl8O14

DFT here is VASP in r²SCAN+rVV10.

S16 at 2 GPa, as DFT relaxed it:
Cm; a 5.415, b 15.486, c 6.081, α 90.0, β 116.0, γ 90.0
K 2a 0.636 0.000 0.266
Gd 2a 0.316 0.000 0.699
Al 4b 0.510 0.187 0.001
Al 4b 0.510 0.250 0.504
Al 4b 0.136 0.115 0.254
Al 4b 0.870 0.115 0.737
O 4b 0.377 0.258 0.742
O 4b 0.640 0.257 0.262
O 4b 0.504 0.130 0.506
O 4b 0.017 0.130 0.506
O 4b 0.248 0.118 0.995
O 4b 0.766 0.118 0.997
O 2a 0.156 0.000 0.304
O 2a 0.894 0.000 0.720
K has 11 O at 2.49–2.80 Å; Gd has 4 O at 2.17–2.53 Å; Al has 4 or 6 O at 1.76–1.99 Å.

VASP's OSZICAR for S16 at 2 GPa, and the stress from its OUTCAR, to which the script adds a correction for the finite basis (the Pulay stress):
       N       E                     dE             d eps       ncg     rms          rms(c)
DAV:   1     0.227806869703E+04    0.22781E+04   -0.63060E+04 11924   0.189E+03
DAV:   2     0.134505839937E+03   -0.21436E+04   -0.19562E+04 15824   0.860E+02
DAV:   3    -0.283309760302E+03   -0.41782E+03   -0.39351E+03 16920   0.329E+02
DAV:   4    -0.317785885653E+03   -0.34476E+02   -0.33798E+02 18488   0.104E+02
DAV:   5    -0.319542301936E+03   -0.17564E+01   -0.17429E+01 19880   0.279E+01
DAV:   6    -0.319632439805E+03   -0.90138E-01   -0.89919E-01 21640   0.534E+00    0.626E+01
DAV:   7    -0.266253606305E+03    0.53379E+02   -0.20312E+01 18400   0.247E+01    0.416E+01
DAV:   8    -0.262098324006E+03    0.41553E+01   -0.13993E+01 20192   0.280E+01    0.409E+01
DAV:   9    -0.261816954058E+03    0.28137E+00   -0.28309E+00 20720   0.120E+01    0.578E+01
DAV:  10    -0.261619749961E+03    0.19720E+00   -0.10072E+00 21264   0.124E+01    0.930E+01
DAV:  11    -0.261633208924E+03   -0.13459E-01   -0.20898E+00 17936   0.734E+00    0.194E+01
DAV:  12    -0.261621484226E+03    0.11725E-01   -0.32557E-01 19216   0.867E+00    0.164E+01
DAV:  13    -0.261639820935E+03   -0.18337E-01   -0.15796E-01 19968   0.365E+00    0.205E+01
DAV:  14    -0.261638943685E+03    0.87725E-03   -0.23082E-02 21328   0.174E+00    0.149E+01
DAV:  15    -0.261639259069E+03   -0.31538E-03   -0.27104E-03 20672   0.263E-01    0.142E+01
DAV:  16    -0.261639247236E+03    0.11833E-04   -0.45597E-04 21896   0.938E-02    0.144E+01
DAV:  17    -0.261639229848E+03    0.17388E-04   -0.86087E-05 18384   0.551E-02    0.147E+01
DAV:  18    -0.261639822164E+03   -0.59232E-03   -0.11570E-03 19240   0.704E-01    0.758E+00
DAV:  19    -0.261640752768E+03   -0.93060E-03   -0.25984E-03 20352   0.717E-01    0.208E+00
DAV:  20    -0.261641821180E+03   -0.10684E-02   -0.21606E-03 21864   0.502E-01    0.758E+00
DAV:  21    -0.261642574574E+03   -0.75339E-03   -0.10657E-03 21712   0.305E-01    0.111E+01
DAV:  22    -0.261643628335E+03   -0.10538E-02   -0.59163E-04 20008   0.293E-01    0.141E+01
DAV:  23    -0.261645237274E+03   -0.16089E-02   -0.13590E-03 20336   0.380E-01    0.180E+01
DAV:  24    -0.261645008557E+03    0.22872E-03   -0.27498E-04 18328   0.130E-01    0.175E+01
DAV:  25    -0.261644474854E+03    0.53370E-03   -0.16174E-04 20344   0.152E-01    0.160E+01
DAV:  26    -0.261642589840E+03    0.18850E-02   -0.24384E-03 19976   0.636E-01    0.995E+00
DAV:  27    -0.261642098369E+03    0.49147E-03   -0.15473E-03 20880   0.354E-01    0.642E+00
DAV:  28    -0.261641862020E+03    0.23635E-03   -0.64347E-04 21328   0.340E-01    0.288E+00
DAV:  29    -0.261641859816E+03    0.22037E-05   -0.68554E-04 20720   0.334E-01    0.116E+00
DAV:  30    -0.261641930306E+03   -0.70489E-04   -0.26590E-04 20728   0.141E-01    0.257E+00
DAV:  31    -0.261641943717E+03   -0.13412E-04   -0.20679E-05 13856   0.598E-02    0.309E+00
DAV:  32    -0.261641859350E+03    0.84367E-04   -0.15098E-04 19912   0.143E-01    0.192E+00
DAV:  33    -0.261641805853E+03    0.53497E-04   -0.12173E-04 20952   0.128E-01    0.992E-01
DAV:  34    -0.261641796564E+03    0.92890E-05   -0.62718E-05 18016   0.101E-01    0.155E-01
DAV:  35    -0.261641801134E+03   -0.45695E-05   -0.23969E-05 10424   0.292E-02
   1 F= -.26164180E+03 E0= -.26164180E+03  d E =-.322151E-44  mag=     7.0000
  in kB      17.47490    17.49712    17.32588    -0.00000    -0.00000    -0.05885
  external pressure =       17.43 kB  Pullay stress =        0.00 kB

S1 at 2 GPa, as DFT relaxed it:
P21/m; a 4.829, b 12.896, c 8.359, α 90.0, β 90.1, γ 90.0
K 2e 0.491 0.250 0.335
Gd 2e 0.005 0.250 0.824
Al 4f 0.998 0.118 0.505
Al 4f 0.492 0.003 0.666
Al 4f 0.504 0.117 0.993
Al 4f 0.006 0.008 0.168
O 2e 0.023 0.250 0.547
O 4f 0.831 0.084 0.327
O 4f 0.659 0.576 0.505
O 4f 0.658 0.576 0.832
O 2e 0.489 0.250 0.959
O 4f 0.305 0.082 0.824
O 4f 0.139 0.589 0.004
O 4f 0.180 0.587 0.316
K has 9 O at 2.71–3.15 Å; Gd has 9 O at 2.31–2.74 Å; Al has 4 or 6 O at 1.74–1.96 Å.

VASP's OSZICAR for S1 at 2 GPa, and the stress from its OUTCAR, to which the script adds a correction for the finite basis (the Pulay stress):
       N       E                     dE             d eps       ncg     rms          rms(c)
DAV:   1     0.467187007754E+04    0.46719E+04   -0.12145E+05 12288   0.185E+03
DAV:   2     0.351634935047E+03   -0.43202E+04   -0.39526E+04 16200   0.850E+02
DAV:   3    -0.556179285187E+03   -0.90781E+03   -0.86042E+03 17576   0.342E+02
DAV:   4    -0.639083614318E+03   -0.82904E+02   -0.81245E+02 19816   0.114E+02
DAV:   5    -0.643418487647E+03   -0.43349E+01   -0.42845E+01 21104   0.298E+01
DAV:   6    -0.643679737569E+03   -0.26125E+00   -0.26001E+00 20928   0.656E+00    0.808E+01
DAV:   7    -0.534062114943E+03    0.10962E+03   -0.43941E+01 18952   0.232E+01    0.537E+01
DAV:   8    -0.525193686028E+03    0.88684E+01   -0.25499E+01 20752   0.234E+01    0.413E+01
DAV:   9    -0.523005520304E+03    0.21882E+01   -0.14563E+01 20384   0.288E+01    0.581E+01
DAV:  10    -0.523719778702E+03   -0.71426E+00   -0.25236E+00 18976   0.805E+00    0.110E+02
DAV:  11    -0.523296994372E+03    0.42278E+00   -0.21970E+00 20752   0.106E+01    0.811E+01
DAV:  12    -0.523415730688E+03   -0.11874E+00   -0.12936E+00 19168   0.553E+00    0.491E+01
DAV:  13    -0.523436385661E+03   -0.20655E-01   -0.34585E-01 18744   0.303E+00    0.485E+01
DAV:  14    -0.523385721813E+03    0.50664E-01   -0.97761E-02 23320   0.195E+00    0.428E+01
DAV:  15    -0.523374625728E+03    0.11096E-01   -0.37246E-02 20960   0.124E+00    0.314E+01
DAV:  16    -0.523357232531E+03    0.17393E-01   -0.36193E-02 21024   0.161E+00    0.186E+01
DAV:  17    -0.523354515341E+03    0.27172E-02   -0.21543E-02 19952   0.963E-01    0.644E+00
DAV:  18    -0.523353574300E+03    0.94104E-03   -0.93542E-03 22272   0.570E-01    0.127E+00
DAV:  19    -0.523353655530E+03   -0.81230E-04   -0.12626E-03 20544   0.186E-01    0.201E+00
DAV:  20    -0.523353599656E+03    0.55874E-04   -0.63475E-04 20512   0.171E-01    0.800E-01
DAV:  21    -0.523353620372E+03   -0.20716E-04   -0.16195E-04 18648   0.500E-02    0.303E-01
DAV:  22    -0.523353617875E+03    0.24968E-05   -0.24688E-05 10544   0.384E-02
   1 F= -.52335362E+03 E0= -.52335362E+03  d E =-.221580E-14  mag=    14.0000
  in kB      17.43772    17.28907    17.19038     0.00000     0.00000    -0.01530
  external pressure =       17.31 kB  Pullay stress =        0.00 kB

S2 at 2 GPa, as DFT relaxed it:
P-1; a 4.825, b 8.360, c 13.774, α 72.5, β 79.9, γ 89.9
K 2i 0.123 0.788 0.750
Gd 2i 0.637 0.300 0.750
Al 2i 0.698 0.690 0.618
Al 2i 0.939 0.936 0.117
Al 2i 0.814 0.809 0.381
Al 2i 0.247 0.581 0.505
Al 2i 0.490 0.164 0.007
Al 2i 0.251 0.921 0.495
Al 2i 0.441 0.445 0.119
Al 2i 0.006 0.663 0.004
O 2i 0.097 0.161 0.751
O 2i 0.063 0.715 0.575
O 2i 0.121 0.131 0.075
O 2i 0.627 0.286 0.083
O 2i 0.536 0.879 0.579
O 2i 0.037 0.033 0.583
O 2i 0.595 0.952 0.089
O 2i 0.443 0.789 0.408
O 2i 0.365 0.360 0.912
O 2i 0.845 0.217 0.918
O 2i 0.651 0.580 0.749
O 2i 0.019 0.386 0.586
O 2i 0.541 0.532 0.580
O 2i 0.120 0.457 0.076
K has 9 O at 2.68–3.12 Å; Gd has 8 O at 2.34–2.67 Å; Al has 4 or 6 O at 1.73–1.97 Å.

VASP's OSZICAR for S2 at 2 GPa, and the stress from its OUTCAR, to which the script adds a correction for the finite basis (the Pulay stress):
       N       E                     dE             d eps       ncg     rms          rms(c)
DAV:   1     0.467868120531E+04    0.46787E+04   -0.12175E+05 12288   0.185E+03
DAV:   2     0.348424371825E+03   -0.43303E+04   -0.39596E+04 16216   0.851E+02
DAV:   3    -0.556559534711E+03   -0.90498E+03   -0.85781E+03 17632   0.341E+02
DAV:   4    -0.639252092512E+03   -0.82693E+02   -0.81047E+02 19776   0.114E+02
DAV:   5    -0.643566634355E+03   -0.43145E+01   -0.42654E+01 21080   0.298E+01
DAV:   6    -0.643819002120E+03   -0.25237E+00   -0.25119E+00 20784   0.655E+00    0.804E+01
DAV:   7    -0.534116500406E+03    0.10970E+03   -0.43978E+01 18960   0.233E+01    0.535E+01
DAV:   8    -0.525168778574E+03    0.89477E+01   -0.25599E+01 20768   0.235E+01    0.405E+01
DAV:   9    -0.522918361725E+03    0.22504E+01   -0.15033E+01 20488   0.298E+01    0.586E+01
DAV:  10    -0.523634816634E+03   -0.71645E+00   -0.25548E+00 18896   0.821E+00    0.110E+02
DAV:  11    -0.523222671925E+03    0.41214E+00   -0.21831E+00 20720   0.108E+01    0.815E+01
DAV:  12    -0.523337145761E+03   -0.11447E+00   -0.13151E+00 19160   0.570E+00    0.498E+01
DAV:  13    -0.523349874875E+03   -0.12729E-01   -0.37236E-01 18872   0.322E+00    0.495E+01
DAV:  14    -0.523299387321E+03    0.50488E-01   -0.98503E-02 23160   0.184E+00    0.448E+01
DAV:  15    -0.523287318342E+03    0.12069E-01   -0.35921E-02 20832   0.116E+00    0.343E+01
DAV:  16    -0.523266801166E+03    0.20517E-01   -0.37267E-02 20896   0.165E+00    0.220E+01
DAV:  17    -0.523262912567E+03    0.38886E-02   -0.24938E-02 19920   0.112E+00    0.793E+00
DAV:  18    -0.523261875166E+03    0.10374E-02   -0.10553E-02 21992   0.611E-01    0.172E+00
DAV:  19    -0.523261914323E+03   -0.39157E-04   -0.13099E-03 19256   0.173E-01    0.223E+00
DAV:  20    -0.523261876652E+03    0.37671E-04   -0.56738E-04 20776   0.151E-01    0.977E-01
DAV:  21    -0.523261889212E+03   -0.12560E-04   -0.18279E-04 18512   0.660E-02    0.306E-01
DAV:  22    -0.523261886820E+03    0.23921E-05   -0.38615E-05 11424   0.481E-02
   1 F= -.52326189E+03 E0= -.52326189E+03  d E =-.310568E-21  mag=    14.0000
  in kB      17.54782    17.38572    17.42094    -0.02662    -0.01096     0.00324
  external pressure =       17.45 kB  Pullay stress =        0.00 kB

GdAlO3 at 2 GPa, as DFT relaxed it:
Pnma; a 5.265, b 7.401, c 5.224, α 90.0, β 90.0, γ 90.0
Gd 4c 0.963 0.750 0.508
Al 4a 0.000 0.500 0.000
O 8d 0.284 0.462 0.216
O 4c 0.487 0.250 0.572
Gd has 8 O at 2.29–2.61 Å; Al has 6 O at 1.89–1.90 Å.

VASP's OSZICAR for GdAlO3 at 2 GPa, and the stress from its OUTCAR, to which the script adds a correction for the finite basis (the Pulay stress):
       N       E                     dE             d eps       ncg     rms          rms(c)
DAV:   1     0.272730159896E+04    0.27273E+04   -0.67628E+04 10140   0.236E+03
DAV:   2     0.535128886721E+03   -0.21922E+04   -0.18648E+04  9096   0.822E+02
DAV:   3    -0.236748258053E+03   -0.77188E+03   -0.65217E+03 12128   0.365E+02
DAV:   4    -0.370963530483E+03   -0.13422E+03   -0.12900E+03 12000   0.165E+02
DAV:   5    -0.378295190383E+03   -0.73317E+01   -0.71850E+01 14584   0.492E+01
DAV:   6    -0.378609878955E+03   -0.31469E+00   -0.31324E+00 15592   0.990E+00    0.123E+02
DAV:   7    -0.330562031354E+03    0.48048E+02   -0.48877E+01 13960   0.429E+01    0.785E+01
DAV:   8    -0.330195721557E+03    0.36631E+00   -0.14170E+01 15208   0.270E+01    0.102E+02
DAV:   9    -0.330616133689E+03   -0.42041E+00   -0.21006E+00 14436   0.121E+01    0.147E+02
DAV:  10    -0.329982602280E+03    0.63353E+00   -0.73920E+00 14056   0.367E+01    0.908E+01
DAV:  11    -0.330324278170E+03   -0.34168E+00   -0.29992E+00 12916   0.799E+00    0.959E+01
DAV:  12    -0.330348170282E+03   -0.23892E-01   -0.18003E-01 15656   0.219E+00    0.909E+01
DAV:  13    -0.330299112336E+03    0.49058E-01   -0.78271E-02 13364   0.370E+00    0.579E+01
DAV:  14    -0.330277204434E+03    0.21908E-01   -0.70949E-02 15768   0.242E+00    0.405E+01
DAV:  15    -0.330274930667E+03    0.22738E-02   -0.17684E-02 15624   0.102E+00    0.273E+01
DAV:  16    -0.330270343686E+03    0.45870E-02   -0.52252E-03 15696   0.106E+00    0.180E+01
DAV:  17    -0.330268748197E+03    0.15955E-02   -0.11649E-02 13752   0.183E+00    0.394E+00
DAV:  18    -0.330269413440E+03   -0.66524E-03   -0.62678E-03 13128   0.491E-01    0.215E+00
DAV:  19    -0.330269502140E+03   -0.88700E-04   -0.10359E-03 16336   0.339E-01    0.277E+00
DAV:  20    -0.330269450258E+03    0.51882E-04   -0.46437E-04 14368   0.252E-01    0.116E+00
DAV:  21    -0.330269451345E+03   -0.10875E-05   -0.21052E-04 15584   0.106E-01    0.249E-01
DAV:  22    -0.330269453408E+03   -0.20624E-05   -0.41335E-05  9488   0.501E-02
   1 F= -.33026945E+03 E0= -.33026945E+03  d E =-.209426E-20  mag=    28.0000
  in kB      12.33738    12.66581    12.41938     0.00000     0.00000     0.00000
  external pressure =       12.47 kB  Pullay stress =        0.00 kB

Al2O3 at 2 GPa, as DFT relaxed it:
R-3c; a 4.738, b 4.738, c 12.929, α 90.0, β 90.0, γ 120.0
Al 12c 0.000 0.000 0.148
O 18e 0.694 0.000 0.250
Al has 6 O at 1.85–1.96 Å.

VASP's OSZICAR for Al2O3 at 2 GPa, and the stress from its OUTCAR, to which the script adds a correction for the finite basis (the Pulay stress):
       N       E                     dE             d eps       ncg     rms          rms(c)
DAV:   1    -0.951212186690E+02   -0.95121E+02   -0.14081E+00  3400   0.101E+01    0.205E+00
DAV:   2    -0.951025801900E+02    0.18638E-01   -0.94083E-02  4344   0.315E+00    0.210E+00
DAV:   3    -0.951007625708E+02    0.18176E-02   -0.14574E-02  4328   0.857E-01    0.114E+00
DAV:   4    -0.951015548147E+02   -0.79224E-03   -0.23551E-03  4128   0.660E-01    0.410E-01
DAV:   5    -0.951015527975E+02    0.20172E-05   -0.86479E-04  4208   0.223E-01    0.237E-02
DAV:   6    -0.951015549172E+02   -0.21197E-05   -0.67164E-05  4224   0.677E-02    0.185E-02
DAV:   7    -0.951015721726E+02   -0.17255E-04   -0.34782E-06  2552   0.305E-02    0.664E-03
DAV:   8    -0.951015677965E+02    0.43762E-05   -0.21913E-06  2056   0.103E-02    0.140E-03
DAV:   9    -0.951015680679E+02   -0.27143E-06   -0.28693E-07  2048   0.894E-03
   1 F= -.95101568E+02 E0= -.95101568E+02  d E =-.279344E-19
  in kB      18.04930    18.04930    17.84202     0.00000    -0.00000     0.00000
  external pressure =       17.98 kB  Pullay stress =        0.00 kB

KAlO2 at 2 GPa, as DFT relaxed it:
Pbca; a 5.334, b 10.726, c 15.324, α 90.0, β 90.0, γ 90.0
K 8c 0.256 0.514 0.062
K 8c 0.301 0.761 0.185
Al 8c 0.759 0.507 0.189
Al 8c 0.785 0.762 0.064
O 8c 0.053 0.981 0.219
O 8c 0.311 0.659 0.348
O 8c 0.079 0.791 0.017
O 8c 0.167 0.904 0.396
K has 6 or 8 O at 2.63–3.15 Å; Al has 4 O at 1.75–1.76 Å.

VASP's OSZICAR for KAlO2 at 2 GPa, and the stress from its OUTCAR, to which the script adds a correction for the finite basis (the Pulay stress):
       N       E                     dE             d eps       ncg     rms          rms(c)
DAV:   1    -0.604813412526E+03   -0.60481E+03   -0.11689E+01  8100   0.126E+01    0.738E+00
DAV:   2    -0.604770598993E+03    0.42814E-01   -0.68471E-01 11235   0.366E+00    0.553E+00
DAV:   3    -0.604759646793E+03    0.10952E-01   -0.11077E-01 10995   0.102E+00    0.385E+00
DAV:   4    -0.604750819103E+03    0.88277E-02   -0.22313E-02 10050   0.660E-01    0.138E+00
DAV:   5    -0.604752763026E+03   -0.19439E-02   -0.31054E-03 10020   0.250E-01    0.507E-01
DAV:   6    -0.604751774693E+03    0.98833E-03   -0.36412E-04 10545   0.705E-02    0.167E-01
DAV:   7    -0.604752324589E+03   -0.54990E-03   -0.73293E-04  9210   0.694E-02    0.218E-01
DAV:   8    -0.604752431352E+03   -0.10676E-03   -0.20523E-05  5700   0.241E-02    0.272E-01
DAV:   9    -0.604752110002E+03    0.32135E-03   -0.10777E-05  4770   0.187E-02    0.958E-02
DAV:  10    -0.604751976538E+03    0.13346E-03   -0.61507E-06  4710   0.136E-02    0.235E-02
DAV:  11    -0.604751973350E+03    0.31875E-05   -0.33912E-06  4425   0.910E-03
   1 F= -.60475197E+03 E0= -.60475197E+03  d E =-.766910E-34
  in kB      18.73284    18.85518    18.93756    -0.00000     0.00000     0.00000
  external pressure =       18.84 kB  Pullay stress =        0.00 kB
